# Ordering by a cluster expansion and Monte Carlo: Na3Hg2HN6O19

DFT here is VASP in r²SCAN+rVV10.

## The cells

The lattice of Na3Hg2HN6O19 (F1), in its primitive cell (Å, degrees and fractional coordinates), with the shared sites' fillings Na 0.6, Hg 0.4
P2_1; a 8.025, b 8.066, c 11.988, α 90.0, β 91.9, γ 90.0
H 0.005 0.277 0.837
H 0.995 0.777 0.163
N 0.406 0.125 0.031
N 0.119 0.339 0.362
N 0.413 0.985 0.631
N 0.881 0.839 0.638
N 0.651 0.283 0.748
N 0.594 0.625 0.969
N 0.143 0.710 0.978
N 0.857 0.210 0.022
N 0.349 0.783 0.252
N 0.797 0.091 0.405
N 0.587 0.485 0.369
N 0.203 0.591 0.595
O 0.583 0.506 0.033
O 0.149 0.731 0.874
O 0.271 0.650 0.268
O 0.837 0.064 0.991
O 0.936 0.046 0.380
O 0.509 0.431 0.448
O 0.537 0.285 0.814
O 0.232 0.683 0.513
O 0.197 0.292 0.281
O 0.289 0.226 0.016
O 0.010 0.924 0.649
O 0.409 0.904 0.720
O 0.337 0.117 0.620
O 0.832 0.792 0.544
O 0.508 0.148 0.109
O 0.990 0.424 0.351
O 0.851 0.231 0.126
O 0.120 0.828 0.040
O 0.671 0.050 0.346
O 0.463 0.785 0.186
O 0.064 0.546 0.620
O 0.591 0.404 0.280
O 0.492 0.648 0.891
O 0.729 0.150 0.732
O 0.329 0.550 0.654
O 0.695 0.407 0.697
O 0.163 0.564 0.009
O 0.711 0.726 0.984
O 0.880 0.328 0.960
O 0.305 0.907 0.303
O 0.663 0.617 0.380
O 0.768 0.183 0.487
O 0.094 0.250 0.787
O 0.906 0.750 0.213
O 0.803 0.792 0.719
O 0.417 0.006 0.967
O 0.491 0.931 0.552
O 0.168 0.292 0.456
Na/Hg 0.712 0.942 0.167
Na/Hg 0.423 0.151 0.416
Na/Hg 0.648 0.938 0.850
Na/Hg 0.577 0.651 0.584
Na/Hg 0.288 0.442 0.833
Na/Hg 0.352 0.438 0.150
Na/Hg 0.023 0.747 0.387
Na/Hg 0.165 0.999 0.829
Na/Hg 0.977 0.247 0.613
Na/Hg 0.835 0.499 0.171

The last line of VASP's OSZICAR on the fine mesh, in eV for the primitive cell
F1-3, 62 atoms: 1 F= -.59324148E+03 E0= -.59324148E+03  d E =-.456928E-28
O3, 62 atoms: 1 F= -.59323057E+03 E0= -.59323057E+03  d E =-.107833E-47
O4, 62 atoms: 1 F= -.59323034E+03 E0= -.59323034E+03  d E =-.712870E-58
O6, 62 atoms: 1 F= -.59300039E+03 E0= -.59300039E+03  d E =-.386276E-71
F1-14, 62 atoms: 1 F= -.59299848E+03 E0= -.59299848E+03  d E =-.279853E-18
O8, 62 atoms: 1 F= -.59288366E+03 E0= -.59288366E+03  d E =-.122277E-18
O9, 62 atoms: 1 F= -.59280610E+03 E0= -.59280610E+03  d E =-.276310-105
O11, 62 atoms: 1 F= -.59252179E+03 E0= -.59252179E+03  d E =-.283187E-40

Orderings in DFT, in meV per atom from the lowest. Those without an earlier name are named O with their rank
| Ordering | Atoms | Space group | Volume (Å³/atom) | Gap in r²SCAN+rVV10 (eV) | DFT | Predicted with it left out |
| --- | --- | --- | --- | --- | --- | --- |
| F1-1 | 62 | P2_1 | 12.06 | 2.988 | 0.00 | 1.14 |
| F1-3 | 62 | P1 | 12.14 | 2.605 | 2.43 | 2.30 |
| O3 | 62 | P1 | 12.15 | 2.847 | 2.61 | 2.00 |
| O4 | 62 | P1 | 12.10 | 2.705 | 2.61 | 2.46 |
| F1-6 | 62 | P2_1 | 12.18 | 3.158 | 3.20 | 3.79 |
| O6 | 62 | P2_1 | 12.00 | 2.741 | 6.32 | 5.02 |
| F1-14 | 62 | P1 | 12.14 | 2.221 | 6.35 | 6.49 |
| O8 | 62 | P1 | 12.08 | 2.595 | 8.20 | 7.82 |
| O9 | 62 | P1 | 12.09 | 2.804 | 9.45 | 10.26 |
| F1-SQS | 62 | P1 | 12.16 | 2.461 | 11.25 | 11.89 |
| O11 | 62 | P1 | 12.30 | 2.388 | 14.04 | 13.37 |

## The lowest new orderings as DFT relaxed them

## Every temperature

Canonical Monte Carlo (mchammer), cooling 16 boxes of 6×6×4 cells with 1440 shared sites, for about 154 kept sweeps at each temperature. Energies are from the lowest ordering in DFT, and ± is the standard error over the boxes. Vibrations are left out. The random limit has 22.01 meV per atom (over refits, its height above the lowest ordering's fitted energy varies by ± 1.02), and an entropy of 0.1086 k per atom, from which the rest is integrated. Its error grows on cooling, and can take it below zero
| T (K) | Energy (meV/atom) | Heat capacity (k per shared site) | Entropy (k/atom) | Free energy (meV/atom) |
| --- | --- | --- | --- | --- |
| 40000 | 20.12 ± 0.02 | 0.004 ± 0.000 | 0.1083 | −353.10 |
| 16000 | 17.14 ± 0.03 | 0.019 ± 0.001 | 0.1068 | −130.06 |
| 9000 | 14.08 ± 0.02 | 0.045 ± 0.002 | 0.1037 | −66.33 |
| 6000 | 11.58 ± 0.02 | 0.072 ± 0.004 | 0.0997 | −39.95 |
| 4000 | 9.36 ± 0.02 | 0.095 ± 0.004 | 0.0943 | −23.14 |
| 3000 | 7.94 ± 0.01 | 0.111 ± 0.005 | 0.0895 | −15.19 |
| 2400 | 6.90 ± 0.01 | 0.130 ± 0.005 | 0.0850 | −10.67 |
| 2000 | 6.11 ± 0.01 | 0.142 ± 0.006 | 0.0807 | −7.81 |
| 1700 | 5.44 ± 0.01 | 0.147 ± 0.007 | 0.0765 | −5.77 |
| 1450 | 4.85 ± 0.01 | 0.170 ± 0.005 | 0.0721 | −4.16 |
| 1200 | 4.23 ± 0.01 | 0.165 ± 0.010 | 0.0667 | −2.66 |
| 1050 | 3.87 ± 0.01 | 0.176 ± 0.007 | 0.0629 | −1.82 |
| 900 | 3.48 ± 0.01 | 0.156 ± 0.007 | 0.0583 | −1.04 |
| 780 | 3.17 ± 0.01 | 0.187 ± 0.009 | 0.0540 | −0.46 |
| 680 | 2.88 ± 0.01 | 0.200 ± 0.011 | 0.0493 | −0.01 |
| 600 | 2.64 ± 0.01 | 0.239 ± 0.026 | 0.0449 | 0.32 |
| 577 | 2.54 ± 0.01 | 0.314 ± 0.016 | 0.0429 | 0.40 |
| 554 | 2.44 ± 0.01 | 0.294 ± 0.020 | 0.0408 | 0.49 |
| 531 | 2.31 ± 0.02 | 0.404 ± 0.036 | 0.0381 | 0.56 |
| 520 | 2.22 ± 0.02 | 0.376 ± 0.028 | 0.0361 | 0.60 |
| 508 | 2.13 ± 0.02 | 0.502 ± 0.035 | 0.0341 | 0.64 |
| 485 | 1.91 ± 0.03 | 0.488 ± 0.062 | 0.0291 | 0.70 |
| 462 | 1.61 ± 0.02 | 0.488 ± 0.054 | 0.0216 | 0.75 |
| 450 | 1.47 ± 0.04 | 0.379 ± 0.047 | 0.0180 | 0.77 |
| 439 | 1.38 ± 0.02 | 0.417 ± 0.066 | 0.0156 | 0.79 |
| 416 | 1.21 ± 0.02 | 0.264 ± 0.029 | 0.0111 | 0.81 |
| 390 | 1.08 ± 0.02 | 0.139 ± 0.014 | 0.0075 | 0.83 |
| 370 | 0.98 ± 0.01 | 0.070 ± 0.012 | 0.0042 | 0.84 |
| 340 | 0.93 ± 0.01 | 0.040 ± 0.009 | 0.0026 | 0.85 |
| 300 | 0.88 ± 0.01 | 0.013 ± 0.003 | 0.0010 | 0.86 |
| 260 | 0.87 ± 0.01 | 0.005 ± 0.003 | 0.0005 | 0.86 |
| 225 | 0.86 ± 0.00 | 0.001 ± 0.001 | 0.0000 | 0.86 |
| 195 | 0.86 ± 0.00 | 0.002 ± 0.001 | −0.0002 | 0.86 |
| 170 | 0.85 ± 0.00 | 0.000 ± 0.000 | −0.0005 | 0.86 |
| 145 | 0.85 ± 0.00 | 0.002 ± 0.002 | −0.0005 | 0.86 |
| 125 | 0.85 ± 0.00 | 0.000 ± 0.000 | −0.0006 | 0.86 |
| 105 | 0.85 ± 0.00 | 0.001 ± 0.001 | −0.0006 | 0.86 |
| 90 | 0.85 ± 0.00 | 0.000 ± 0.000 | −0.0006 | 0.86 |
| 75 | 0.85 ± 0.00 | 0.000 ± 0.000 | −0.0006 | 0.86 |
| 62 | 0.85 ± 0.00 | 0.000 ± 0.000 | −0.0006 | 0.86 |
| 50 | 0.85 ± 0.00 | 0.000 ± 0.000 | −0.0006 | 0.85 |
| 40 | 0.85 ± 0.00 | 0.000 ± 0.000 | −0.0006 | 0.85 |

Order of Na/Hg in those boxes. α is the Warren–Cowley parameter of a shell, with its number of neighbours: negative where unlike neighbours are commoner than by chance. The strongest wave's share of the occupations' variance, and the correlation beyond a quarter of the box along each axis (a root mean square), are near 0 without long-range order. Both leave out the order that comes from each element's preference for kinds of site, which the next table has, so they are also 0 in a crystal that is fully ordered in that way
| T (K) | α at 3.57 Å (0.4) | α at 3.70 Å (0.4) | α at 3.90 Å (1.6) | α at 4.19 Å (0.8) | α at 4.42 Å (0.4) | Strongest wave | Far along a | Far along b | Far along c |
| --- | --- | --- | --- | --- | --- | --- | --- | --- | --- |
| 40000 | −0.062 | −0.070 | −0.012 | −0.008 | −0.004 | 0.026 | 0.03 | 0.03 | 0.03 |
| 16000 | −0.158 | −0.155 | −0.028 | −0.027 | −0.025 | 0.026 | 0.03 | 0.03 | 0.03 |
| 9000 | −0.245 | −0.236 | −0.041 | −0.062 | −0.043 | 0.026 | 0.03 | 0.03 | 0.03 |
| 6000 | −0.316 | −0.300 | −0.052 | −0.107 | −0.068 | 0.026 | 0.03 | 0.03 | 0.03 |
| 4000 | −0.358 | −0.343 | −0.069 | −0.169 | −0.078 | 0.026 | 0.03 | 0.03 | 0.03 |
| 3000 | −0.374 | −0.363 | −0.080 | −0.229 | −0.112 | 0.025 | 0.03 | 0.03 | 0.03 |
| 2400 | −0.391 | −0.361 | −0.094 | −0.289 | −0.123 | 0.025 | 0.03 | 0.03 | 0.03 |
| 2000 | −0.397 | −0.368 | −0.104 | −0.334 | −0.142 | 0.024 | 0.03 | 0.03 | 0.03 |
| 1700 | −0.407 | −0.361 | −0.116 | −0.378 | −0.150 | 0.023 | 0.03 | 0.03 | 0.03 |
| 1450 | −0.409 | −0.353 | −0.130 | −0.418 | −0.175 | 0.023 | 0.03 | 0.03 | 0.03 |
| 1200 | −0.409 | −0.362 | −0.139 | −0.460 | −0.190 | 0.023 | 0.03 | 0.03 | 0.03 |
| 1050 | −0.388 | −0.368 | −0.145 | −0.482 | −0.213 | 0.023 | 0.03 | 0.03 | 0.03 |
| 900 | −0.357 | −0.385 | −0.148 | −0.496 | −0.244 | 0.024 | 0.03 | 0.03 | 0.03 |
| 780 | −0.321 | −0.406 | −0.150 | −0.503 | −0.278 | 0.025 | 0.03 | 0.03 | 0.03 |
| 680 | −0.227 | −0.447 | −0.148 | −0.491 | −0.333 | 0.025 | 0.03 | 0.03 | 0.03 |
| 600 | −0.135 | −0.492 | −0.142 | −0.471 | −0.393 | 0.025 | 0.03 | 0.03 | 0.03 |
| 577 | −0.073 | −0.520 | −0.140 | −0.457 | −0.427 | 0.026 | 0.03 | 0.03 | 0.03 |
| 554 | −0.001 | −0.557 | −0.134 | −0.433 | −0.467 | 0.026 | 0.03 | 0.03 | 0.03 |
| 531 | 0.078 | −0.596 | −0.128 | −0.408 | −0.515 | 0.025 | 0.03 | 0.03 | 0.03 |
| 520 | 0.145 | −0.630 | −0.124 | −0.386 | −0.551 | 0.025 | 0.03 | 0.02 | 0.02 |
| 508 | 0.216 | −0.664 | −0.119 | −0.361 | −0.587 | 0.024 | 0.03 | 0.02 | 0.02 |
| 485 | 0.371 | −0.746 | −0.105 | −0.304 | −0.680 | 0.022 | 0.03 | 0.02 | 0.02 |
| 462 | 0.588 | −0.858 | −0.086 | −0.221 | −0.805 | 0.016 | 0.02 | 0.02 | 0.02 |
| 450 | 0.671 | −0.899 | −0.079 | −0.187 | −0.855 | 0.014 | 0.02 | 0.01 | 0.01 |
| 439 | 0.731 | −0.931 | −0.073 | −0.161 | −0.893 | 0.011 | 0.02 | 0.01 | 0.01 |
| 416 | 0.829 | −0.985 | −0.063 | −0.120 | −0.955 | 0.007 | 0.01 | 0.01 | 0.01 |
| 390 | 0.895 | −1.021 | −0.055 | −0.090 | −1.001 | 0.004 | 0.01 | 0.00 | 0.00 |
| 370 | 0.946 | −1.050 | −0.049 | −0.067 | −1.039 | 0.002 | 0.00 | 0.00 | 0.00 |
| 340 | 0.970 | −1.063 | −0.046 | −0.056 | −1.056 | 0.001 | 0.00 | 0.00 | 0.00 |
| 300 | 0.987 | −1.075 | −0.044 | −0.048 | −1.071 | 0.000 | 0.00 | 0.00 | 0.00 |
| 260 | 0.991 | −1.077 | −0.043 | −0.046 | −1.076 | 0.000 | 0.00 | 0.00 | 0.00 |
| 225 | 0.995 | −1.080 | −0.043 | −0.044 | −1.079 | 0.000 | 0.00 | 0.00 | 0.00 |
| 195 | 0.997 | −1.081 | −0.042 | −0.043 | −1.081 | 0.000 | 0.00 | 0.00 | 0.00 |
| 170 | 0.999 | −1.083 | −0.042 | −0.042 | −1.083 | 0.000 | 0.00 | 0.00 | 0.00 |
| 145 | 0.999 | −1.083 | −0.042 | −0.042 | −1.083 | 0.000 | 0.00 | 0.00 | 0.00 |
| 125 | 0.999 | −1.083 | −0.042 | −0.042 | −1.083 | 0.000 | 0.00 | 0.00 | 0.00 |
| 105 | 0.999 | −1.083 | −0.042 | −0.042 | −1.083 | 0.000 | 0.00 | 0.00 | 0.00 |
| 90 | 1.000 | −1.083 | −0.042 | −0.042 | −1.083 | 0.000 | 0.00 | 0.00 | 0.00 |
| 75 | 1.000 | −1.083 | −0.042 | −0.042 | −1.083 | 0.000 | 0.00 | 0.00 | 0.00 |
| 62 | 1.000 | −1.083 | −0.042 | −0.042 | −1.083 | 0.000 | 0.00 | 0.00 | 0.00 |
| 50 | 1.000 | −1.083 | −0.042 | −0.042 | −1.083 | 0.000 | 0.00 | 0.00 | 0.00 |
| 40 | 1.000 | −1.083 | −0.042 | −0.042 | −1.083 | 0.000 | 0.00 | 0.00 | 0.00 |

The three sizes side by side, as 4×4×2 / 4×4×4 / 6×6×4 cells, with about 2667 / 580 / 154 kept sweeps at each temperature. A larger box whose energy stays above a smaller one's may have fallen out of equilibrium, and its entropy is then too high
| T (K) | Energy (meV/atom) | Heat capacity (k per shared site) | Strongest wave of Na/Hg |
| --- | --- | --- | --- |
| 40000 | 20.03 / 20.08 / 20.12 | 0.00 / 0.00 / 0.00 | 0.10 / 0.05 / 0.03 |
| 16000 | 17.13 / 17.13 / 17.14 | 0.02 / 0.02 / 0.02 | 0.10 / 0.05 / 0.03 |
| 9000 | 14.01 / 14.05 / 14.08 | 0.05 / 0.05 / 0.05 | 0.10 / 0.05 / 0.03 |
| 6000 | 11.59 / 11.56 / 11.58 | 0.07 / 0.07 / 0.07 | 0.10 / 0.05 / 0.03 |
| 4000 | 9.32 / 9.33 / 9.36 | 0.09 / 0.09 / 0.10 | 0.09 / 0.05 / 0.03 |
| 3000 | 7.90 / 7.95 / 7.94 | 0.11 / 0.11 / 0.11 | 0.09 / 0.05 / 0.02 |
| 2400 | 6.87 / 6.88 / 6.90 | 0.14 / 0.13 / 0.13 | 0.09 / 0.05 / 0.02 |
| 2000 | 6.08 / 6.08 / 6.11 | 0.15 / 0.16 / 0.14 | 0.09 / 0.05 / 0.02 |
| 1700 | 5.42 / 5.42 / 5.44 | 0.16 / 0.16 / 0.15 | 0.08 / 0.05 / 0.02 |
| 1450 | 4.82 / 4.85 / 4.85 | 0.16 / 0.17 / 0.17 | 0.08 / 0.05 / 0.02 |
| 1200 | 4.22 / 4.21 / 4.23 | 0.18 / 0.17 / 0.17 | 0.08 / 0.05 / 0.02 |
| 1050 | 3.85 / 3.85 / 3.87 | 0.18 / 0.18 / 0.18 | 0.08 / 0.05 / 0.02 |
| 900 | 3.47 / 3.48 / 3.48 | 0.18 / 0.18 / 0.16 | 0.08 / 0.05 / 0.02 |
| 780 | 3.15 / 3.16 / 3.17 | 0.19 / 0.19 / 0.19 | 0.08 / 0.05 / 0.02 |
| 680 | 2.89 / 2.89 / 2.88 | 0.22 / 0.21 / 0.20 | 0.08 / 0.05 / 0.03 |
| 600 | 2.62 / 2.64 / 2.64 | 0.27 / 0.27 / 0.24 | 0.08 / 0.05 / 0.03 |
| 577 | 2.53 / 2.54 / 2.54 | 0.30 / 0.29 / 0.31 | 0.08 / 0.05 / 0.03 |
| 554 | 2.42 / 2.41 / 2.44 | 0.35 / 0.33 / 0.29 | 0.08 / 0.05 / 0.03 |
| 531 | 2.27 / 2.29 / 2.31 | 0.46 / 0.49 / 0.40 | 0.07 / 0.05 / 0.03 |
| 520 | 2.17 / 2.18 / 2.22 | 0.51 / 0.56 / 0.38 | 0.07 / 0.05 / 0.02 |
| 508 | 2.07 / 2.10 / 2.13 | 0.64 / 0.65 / 0.50 | 0.07 / 0.05 / 0.02 |
| 485 | 1.87 / 1.83 / 1.91 | 0.76 / 0.71 / 0.49 | 0.06 / 0.04 / 0.02 |
| 462 | 1.52 / 1.65 / 1.61 | 0.59 / 0.72 / 0.49 | 0.04 / 0.03 / 0.02 |
| 450 | 1.47 / 1.46 / 1.47 | 0.81 / 0.69 / 0.38 | 0.04 / 0.02 / 0.01 |
| 439 | 1.27 / 1.36 / 1.38 | 0.57 / 0.66 / 0.42 | 0.02 / 0.02 / 0.01 |
| 416 | 1.15 / 1.16 / 1.21 | 0.51 / 0.38 / 0.26 | 0.02 / 0.01 / 0.01 |
| 390 | 0.98 / 1.00 / 1.08 | 0.21 / 0.23 / 0.14 | 0.00 / 0.00 / 0.00 |
| 370 | 0.94 / 0.94 / 0.98 | 0.14 / 0.13 / 0.07 | 0.00 / 0.00 / 0.00 |
| 340 | 0.89 / 0.89 / 0.93 | 0.06 / 0.04 / 0.04 | 0.00 / 0.00 / 0.00 |
| 300 | 0.86 / 0.86 / 0.88 | 0.02 / 0.01 / 0.01 | 0.00 / 0.00 / 0.00 |
| 260 | 0.86 / 0.85 / 0.87 | 0.02 / 0.00 / 0.01 | 0.00 / 0.00 / 0.00 |
| 225 | 0.85 / 0.85 / 0.86 | 0.00 / 0.00 / 0.00 | 0.00 / 0.00 / 0.00 |
| 195 | 0.85 / 0.85 / 0.86 | 0.00 / 0.00 / 0.00 | 0.00 / 0.00 / 0.00 |
| 170 | 0.85 / 0.85 / 0.85 | 0.00 / 0.00 / 0.00 | 0.00 / 0.00 / 0.00 |
| 145 | 0.85 / 0.85 / 0.85 | 0.00 / 0.00 / 0.00 | 0.00 / 0.00 / 0.00 |
| 125 | 0.85 / 0.85 / 0.85 | 0.00 / 0.00 / 0.00 | 0.00 / 0.00 / 0.00 |
| 105 | 0.85 / 0.85 / 0.85 | 0.00 / 0.00 / 0.00 | 0.00 / 0.00 / 0.00 |
| 90 | 0.85 / 0.85 / 0.85 | 0.00 / 0.00 / 0.00 | 0.00 / 0.00 / 0.00 |
| 75 | 0.85 / 0.85 / 0.85 | 0.00 / 0.00 / 0.00 | 0.00 / 0.00 / 0.00 |
| 62 | 0.85 / 0.85 / 0.85 | 0.00 / 0.00 / 0.00 | 0.00 / 0.00 / 0.00 |
| 50 | 0.85 / 0.85 / 0.85 | 0.00 / 0.00 / 0.00 | 0.00 / 0.00 / 0.00 |
| 40 | 0.85 / 0.85 / 0.85 | 0.00 / 0.00 / 0.00 | 0.00 / 0.00 / 0.00 |
